# Self-consistent phonons for Sr2Ge: Sr5Ge2Cl2

Its self-consistent runs, the preliminary ones and those for corrections included. Energies and band edges depend on the cutoff and k-points, and different programs and functionals share no zero. A gap that is reported also takes in k-points off these meshes
| Program | Functional | Cutoff (eV) | Cell | Å³/atom | k-points | Energy (eV) | Band edges on its mesh (eV) | Pressure (GPa) | Largest force (eV/Å) |
| --- | --- | --- | --- | --- | --- | --- | --- | --- | --- |
| Our DFT code | r2scan+rvv10 | 500 | Sr8Ge4 | 33.138 | 10 | −45643.71897 | 7.3256 7.9678 | 0.008 | 0.0133 |
| Our DFT code | r2scan+rvv10 | 500 | Sr8Ge4 | 33.128 | 16 | −45643.72734 | 7.3280 7.9723 | −0.004 | 0.0008 |
| Our DFT code | r2scan+rvv10 | 500 | Sr8Ge4 | 33.128 | 28 | −45643.73135 | 7.3274 7.9720 | −0.002 | 0.0015 |
| Our DFT code | r2scan+rvv10 | 500 | Sr8Ge4 | 33.128 | 27 | −45643.73393 | 7.2483 8.2397 | −0.001 | 0.0028 |
| Our DFT code | r2scan+rvv10 | 500 | Sr24Ge12 | 35.232 | 9 | −136925.05467 | 6.7490 7.6163 | −0.086 | 4.0176 |
| Our DFT code | r2scan+rvv10 | 500 | Sr24Ge12 | 35.232 | 9 | −136926.54758 | 6.7815 7.5806 | −0.633 | 1.6551 |
| Our DFT code | r2scan+rvv10 | 500 | Sr24Ge12 | 35.232 | 9 | −136926.54880 | 6.7137 7.5783 | −0.718 | 2.2038 |
| Our DFT code | r2scan+rvv10 | 500 | Sr24Ge12 | 35.232 | 9 | −136926.76964 | 6.9144 7.5654 | −0.438 | 2.0393 |
| Our DFT code | r2scan+rvv10 | 500 | Sr24Ge12 | 35.232 | 9 | −136927.28698 | 6.7212 7.6629 | −0.810 | 1.6576 |
| Our DFT code | r2scan+rvv10 | 500 | Sr24Ge12 | 35.232 | 9 | −136926.32379 | 6.7746 7.5588 | −0.752 | 3.3546 |
| Our DFT code | r2scan+rvv10 | 500 | Sr24Ge12 | 35.232 | 9 | −136926.32380 | 6.6831 7.5962 | −0.513 | 2.5561 |
| Our DFT code | r2scan+rvv10 | 500 | Sr24Ge12 | 35.232 | 9 | −136926.55160 | 6.7316 7.5945 | −0.560 | 1.8331 |
| Our DFT code | r2scan+rvv10 | 500 | Sr24Ge12 | 35.232 | 9 | −136926.01718 | 6.7853 7.5313 | −0.656 | 2.7796 |
| Our DFT code | r2scan+rvv10 | 500 | Sr24Ge12 | 35.232 | 9 | −136926.49117 | 6.8610 7.5360 | −0.608 | 1.9725 |
| Our DFT code | r2scan+rvv10 | 500 | Sr24Ge12 | 35.232 | 9 | −136927.03334 | 6.7596 7.6328 | −1.006 | 1.5637 |
| Our DFT code | r2scan+rvv10 | 500 | Sr24Ge12 | 35.232 | 9 | −136926.77349 | 6.6839 7.5650 | −0.601 | 1.9635 |
